# Tests for magnetic moments: Fr3Pd5

Fr3Pd5 is treated as an alloy, with no charges.

Our DFT code, spin-polarised r²SCAN, polymorph S57 (state S29), seeded moments: parallel (some lines and columns)
Crystal: 16 atoms, lattice volume = 564.737 Å³
Starting moments: Σ|m| = 10 μB on 10 of 16 sites
SCF iter   1: F=-149901.380953 eV  dr2=9.04e3  M=5.101 μB ∫|m|=5.609 μB
SCF iter   2: F=-158072.899352 eV  dr2=1.66e2  M=4.739 μB ∫|m|=5.483 μB
SCF iter  15: F=-158204.019168 eV  dr2=3.49e-4  M=0.122 μB ∫|m|=0.246 μB
SCF iter  28: F=-158204.020823 eV  dr2=1.44e-9  M=0.000 μB ∫|m|=0.000 μB
SCF converged after 28 iterations
Magnetization: 0.0001 μB (147.0000 up, 147.0000 down)
Absolute magnetization: 0.0001 μB (∫|ρ↑−ρ↓|, with the PAW one-centre terms)
E sigma→0 (E₀):  -158204.003905 eV

Our DFT code, spin-polarised r²SCAN, polymorph S57 (state S29), seeded moments: opposed 1 (some lines and columns)
Crystal: 16 atoms, lattice volume = 564.737 Å³
Starting moments: Σ|m| = 10 μB on 10 of 16 sites
SCF iter   1: F=-149951.464400 eV  dr2=8.99e3  M=0.064 μB ∫|m|=5.667 μB
SCF iter   2: F=-158065.461638 eV  dr2=1.74e2  M=0.099 μB ∫|m|=4.229 μB
SCF iter  15: F=-158204.020321 eV  dr2=4.03e-4  M=0.002 μB ∫|m|=0.066 μB
SCF iter  28: F=-158204.020823 eV  dr2=3.61e-10  M=0.000 μB ∫|m|=0.000 μB
SCF converged after 28 iterations
Magnetization: 0.0001 μB (147.0000 up, 147.0000 down)
Absolute magnetization: 0.0003 μB (∫|ρ↑−ρ↓|, with the PAW one-centre terms)
E sigma→0 (E₀):  -158204.003905 eV

Our DFT code, spin-polarised r²SCAN, polymorph S57 (state S29), seeded moments: opposed 2 (some lines and columns)
Crystal: 16 atoms, lattice volume = 564.737 Å³
Starting moments: Σ|m| = 10 μB on 10 of 16 sites
SCF iter   1: F=-149959.792635 eV  dr2=8.98e3  M=-0.074 μB ∫|m|=5.766 μB
SCF iter   2: F=-158064.931346 eV  dr2=1.75e2  M=-0.009 μB ∫|m|=3.999 μB
SCF iter  13: F=-158204.010865 eV  dr2=1.08e-2  M=-0.000 μB ∫|m|=0.143 μB
SCF iter  24: F=-158204.020823 eV  dr2=1.21e-7  M=-0.000 μB ∫|m|=0.000 μB
SCF converged after 24 iterations
Magnetization: -0.0000 μB (147.0000 up, 147.0000 down)
Absolute magnetization: 0.0002 μB (∫|ρ↑−ρ↓|, with the PAW one-centre terms)
E sigma→0 (E₀):  -158204.003905 eV

Fixed total moments in r²SCAN, polymorph S57 (state S29)
M (μB a cell)  E (eV)         above M = 0 (meV a cell)
0.4            -158203.99937  4.53
0.8            -158203.97445  29.46
1.6            -158203.84736  156.54
3.2            -158203.3994   604.51
6.4            -158201.9348   2069.11

Our DFT code, spin-polarised r²SCAN, polymorph S6 (state S99), seeded moments: parallel (some lines and columns)
Crystal: 16 atoms, lattice volume = 550.730 Å³
Starting moments: Σ|m| = 10 μB on 10 of 16 sites
SCF iter   1: F=-150417.494823 eV  dr2=8.50e3  M=6.248 μB ∫|m|=6.494 μB
SCF iter   2: F=-158043.153923 eV  dr2=1.97e2  M=5.622 μB ∫|m|=6.209 μB
SCF iter  15: F=-158203.998910 eV  dr2=2.68e-4  M=0.404 μB ∫|m|=0.547 μB
SCF iter  29: F=-158204.002013 eV  dr2=1.70e-10  M=-0.000 μB ∫|m|=0.000 μB
SCF converged after 29 iterations
Magnetization: -0.0001 μB (146.9999 up, 147.0001 down)
Absolute magnetization: 0.0003 μB (∫|ρ↑−ρ↓|, with the PAW one-centre terms)
E sigma→0 (E₀):  -158203.975592 eV

Our DFT code, spin-polarised r²SCAN, polymorph S6 (state S99), seeded moments: opposed 1 (some lines and columns)
Crystal: 16 atoms, lattice volume = 550.730 Å³
Starting moments: Σ|m| = 10 μB on 10 of 16 sites
SCF iter   1: F=-150431.097666 eV  dr2=8.49e3  M=-0.000 μB ∫|m|=6.180 μB
SCF iter   2: F=-158042.731497 eV  dr2=1.97e2  M=0.000 μB ∫|m|=4.642 μB
SCF iter  16: F=-158204.001148 eV  dr2=4.85e-4  M=0.000 μB ∫|m|=0.057 μB
SCF iter  30: F=-158204.002013 eV  dr2=5.28e-10  M=0.000 μB ∫|m|=0.000 μB
SCF converged after 30 iterations
Magnetization: 0.0001 μB (147.0000 up, 147.0000 down)
Absolute magnetization: 0.0002 μB (∫|ρ↑−ρ↓|, with the PAW one-centre terms)
E sigma→0 (E₀):  -158203.975592 eV

Our DFT code, spin-polarised r²SCAN, polymorph S6 (state S99), seeded moments: opposed 2 (some lines and columns)
Crystal: 16 atoms, lattice volume = 550.730 Å³
Starting moments: Σ|m| = 10 μB on 10 of 16 sites
SCF iter   1: F=-150438.037066 eV  dr2=8.48e3  M=-0.056 μB ∫|m|=6.213 μB
SCF iter   2: F=-158043.385802 eV  dr2=1.97e2  M=-0.276 μB ∫|m|=4.551 μB
SCF iter  18: F=-158204.001921 eV  dr2=3.20e-5  M=-0.025 μB ∫|m|=0.053 μB
SCF iter  35: F=-158204.002013 eV  dr2=2.86e-9  M=-0.000 μB ∫|m|=0.000 μB
SCF converged after 35 iterations
Magnetization: -0.0003 μB (146.9998 up, 147.0002 down)
Absolute magnetization: 0.0004 μB (∫|ρ↑−ρ↓|, with the PAW one-centre terms)
E sigma→0 (E₀):  -158203.975592 eV

Our DFT code, spin-polarised r²SCAN, polymorph S6 (state S99), a start without moments: after the fixed-moment scan (some lines and columns)
Crystal: 16 atoms, lattice volume = 550.730 Å³
SCF iter   1: F=-150362.177090 eV  dr2=8.56e3  M=0.000 μB ∫|m|=0.000 μB
SCF iter   2: F=-158063.746472 eV  dr2=1.76e2  M=0.000 μB ∫|m|=0.000 μB
SCF iter  11: F=-158203.968765 eV  dr2=4.19e-2  M=0.000 μB ∫|m|=0.000 μB
SCF iter  20: F=-158204.002013 eV  dr2=2.33e-7  M=0.000 μB ∫|m|=0.000 μB
SCF converged after 20 iterations
Magnetization: 0.0000 μB (147.0000 up, 147.0000 down)
Absolute magnetization: 0.0000 μB (∫|ρ↑−ρ↓|)
E sigma→0 (E₀):  -158203.975592 eV

Fixed total moments in r²SCAN, polymorph S6 (state S99)
M (μB a cell)  E (eV)         above M = 0 (meV a cell)
0.4            -158203.97614  -0.55
0.8            -158203.97241  3.18
1.6            -158203.90277  72.82
3.2            -158203.47182  503.77
6.4            -158201.74952  2226.07

Our DFT code, spin-polarised r²SCAN, polymorph S10, seeded moments: parallel (some lines and columns)
Crystal: 16 atoms, lattice volume = 563.119 Å³
Starting moments: Σ|m| = 10 μB on 10 of 16 sites
SCF iter   1: F=-149952.524689 eV  dr2=8.99e3  M=5.115 μB ∫|m|=5.657 μB
SCF iter   2: F=-158070.858098 eV  dr2=1.68e2  M=4.742 μB ∫|m|=5.445 μB
SCF iter  15: F=-158204.012698 eV  dr2=4.31e-4  M=0.104 μB ∫|m|=0.214 μB
SCF iter  28: F=-158204.014253 eV  dr2=2.84e-10  M=0.000 μB ∫|m|=0.000 μB
SCF converged after 28 iterations
Magnetization: 0.0001 μB (147.0000 up, 147.0000 down)
Absolute magnetization: 0.0002 μB (∫|ρ↑−ρ↓|, with the PAW one-centre terms)
E sigma→0 (E₀):  -158203.997852 eV

Our DFT code, spin-polarised r²SCAN, polymorph S10, seeded moments: opposed 1 (some lines and columns)
Crystal: 16 atoms, lattice volume = 563.119 Å³
Starting moments: Σ|m| = 10 μB on 10 of 16 sites
SCF iter   1: F=-150009.391686 eV  dr2=8.93e3  M=0.003 μB ∫|m|=5.653 μB
SCF iter   2: F=-158063.955832 eV  dr2=1.76e2  M=0.001 μB ∫|m|=4.237 μB
SCF iter  15: F=-158204.013656 eV  dr2=3.49e-4  M=-0.001 μB ∫|m|=0.060 μB
SCF iter  28: F=-158204.014253 eV  dr2=2.08e-10  M=-0.000 μB ∫|m|=0.000 μB
SCF converged after 28 iterations
Magnetization: -0.0000 μB (147.0000 up, 147.0000 down)
Absolute magnetization: 0.0003 μB (∫|ρ↑−ρ↓|, with the PAW one-centre terms)
E sigma→0 (E₀):  -158203.997852 eV

Our DFT code, spin-polarised r²SCAN, polymorph S10, seeded moments: opposed 2 (some lines and columns)
Crystal: 16 atoms, lattice volume = 563.119 Å³
Starting moments: Σ|m| = 10 μB on 10 of 16 sites
SCF iter   1: F=-150016.742687 eV  dr2=8.92e3  M=-0.053 μB ∫|m|=5.790 μB
SCF iter   2: F=-158062.918364 eV  dr2=1.77e2  M=0.005 μB ∫|m|=4.075 μB
SCF iter  13: F=-158204.012327 eV  dr2=2.49e-3  M=0.001 μB ∫|m|=0.091 μB
SCF iter  24: F=-158204.014253 eV  dr2=5.34e-9  M=0.000 μB ∫|m|=0.000 μB
SCF converged after 24 iterations
Magnetization: 0.0000 μB (147.0000 up, 147.0000 down)
Absolute magnetization: 0.0002 μB (∫|ρ↑−ρ↓|, with the PAW one-centre terms)
E sigma→0 (E₀):  -158203.997852 eV

Fixed total moments in r²SCAN, polymorph S10
M (μB a cell)  E (eV)         above M = 0 (meV a cell)
0.4            -158203.99252  5.33
0.8            -158203.96646  31.39
1.6            -158203.8358   162.06
3.2            -158203.39048  607.37
6.4            -158201.90992  2087.93

Our DFT code, spin-polarised r²SCAN, polymorph S116, seeded moments: parallel (some lines and columns)
Crystal: 16 atoms, lattice volume = 565.399 Å³
Starting moments: Σ|m| = 10 μB on 10 of 16 sites
SCF iter   1: F=-149816.573217 eV  dr2=9.13e3  M=5.404 μB ∫|m|=5.799 μB
SCF iter   2: F=-158053.982262 eV  dr2=1.87e2  M=5.294 μB ∫|m|=5.829 μB
SCF iter  18: F=-158203.987971 eV  dr2=5.72e-5  M=0.200 μB ∫|m|=0.246 μB
SCF iter  34: F=-158203.988429 eV  dr2=4.63e-9  M=0.001 μB ∫|m|=0.001 μB
SCF converged after 34 iterations
Magnetization: 0.0005 μB (147.0003 up, 146.9997 down)
Absolute magnetization: 0.0007 μB (∫|ρ↑−ρ↓|, with the PAW one-centre terms)
E sigma→0 (E₀):  -158203.958150 eV

Our DFT code, spin-polarised r²SCAN, polymorph S116, seeded moments: opposed 1 (some lines and columns)
Crystal: 16 atoms, lattice volume = 565.399 Å³
Starting moments: Σ|m| = 10 μB on 10 of 16 sites
SCF iter   1: F=-149848.649519 eV  dr2=9.10e3  M=0.279 μB ∫|m|=5.698 μB
SCF iter   2: F=-158050.747643 eV  dr2=1.90e2  M=0.587 μB ∫|m|=4.426 μB
SCF iter  18: F=-158203.988371 eV  dr2=6.06e-5  M=-0.009 μB ∫|m|=0.021 μB
SCF iter  35: F=-158203.988429 eV  dr2=5.89e-10  M=-0.000 μB ∫|m|=0.001 μB
SCF converged after 35 iterations
Magnetization: -0.0004 μB (146.9998 up, 147.0002 down)
Absolute magnetization: 0.0005 μB (∫|ρ↑−ρ↓|, with the PAW one-centre terms)
E sigma→0 (E₀):  -158203.958150 eV

Our DFT code, spin-polarised r²SCAN, polymorph S116, seeded moments: opposed 2 (some lines and columns)
Crystal: 16 atoms, lattice volume = 565.399 Å³
Starting moments: Σ|m| = 10 μB on 10 of 16 sites
SCF iter   1: F=-149849.849723 eV  dr2=9.10e3  M=-0.287 μB ∫|m|=5.812 μB
SCF iter   2: F=-158053.128142 eV  dr2=1.88e2  M=-0.458 μB ∫|m|=4.610 μB
SCF iter  19: F=-158203.988384 eV  dr2=1.93e-5  M=-0.004 μB ∫|m|=0.032 μB
SCF iter  37: F=-158203.988429 eV  dr2=1.32e-10  M=-0.001 μB ∫|m|=0.001 μB
SCF converged after 37 iterations
Magnetization: -0.0006 μB (146.9997 up, 147.0003 down)
Absolute magnetization: 0.0007 μB (∫|ρ↑−ρ↓|, with the PAW one-centre terms)
E sigma→0 (E₀):  -158203.958150 eV

Our DFT code, spin-polarised r²SCAN, polymorph S116, a start without moments: after the fixed-moment scan (some lines and columns)
Crystal: 16 atoms, lattice volume = 565.399 Å³
SCF iter   1: F=-149790.563570 eV  dr2=9.16e3  M=0.000 μB ∫|m|=0.000 μB
SCF iter   2: F=-158069.997910 eV  dr2=1.71e2  M=0.000 μB ∫|m|=0.000 μB
SCF iter  12: F=-158203.955023 eV  dr2=4.51e-2  M=0.000 μB ∫|m|=0.000 μB
SCF iter  23: F=-158203.988429 eV  dr2=4.35e-7  M=0.000 μB ∫|m|=0.000 μB
SCF converged after 23 iterations
Magnetization: 0.0000 μB (147.0000 up, 147.0000 down)
Absolute magnetization: 0.0000 μB (∫|ρ↑−ρ↓|)
E sigma→0 (E₀):  -158203.958149 eV

Fixed total moments in r²SCAN, polymorph S116
M (μB a cell)  E (eV)         above M = 0 (meV a cell)
0.4            -158203.95918  -1.03
0.8            -158203.9583   -0.15
1.6            -158203.91005  48.10
3.2            -158203.49011  468.04
6.4            -158201.87847  2079.68

Our DFT code, spin-polarised r²SCAN, polymorph S128 (state S8), seeded moments: parallel (some lines and columns)
Crystal: 16 atoms, lattice volume = 557.383 Å³
Starting moments: Σ|m| = 10 μB on 10 of 16 sites
SCF iter   1: F=-150209.540425 eV  dr2=8.72e3  M=5.805 μB ∫|m|=6.203 μB
SCF iter   2: F=-158048.236937 eV  dr2=1.92e2  M=5.435 μB ∫|m|=6.105 μB
SCF iter  14: F=-158204.027576 eV  dr2=6.04e-4  M=0.460 μB ∫|m|=0.614 μB
SCF iter  27: F=-158204.031491 eV  dr2=3.95e-9  M=0.000 μB ∫|m|=0.000 μB
SCF converged after 27 iterations
Magnetization: 0.0004 μB (147.0002 up, 146.9998 down)
Absolute magnetization: 0.0005 μB (∫|ρ↑−ρ↓|, with the PAW one-centre terms)
E sigma→0 (E₀):  -158204.005099 eV

Our DFT code, spin-polarised r²SCAN, polymorph S128 (state S8), seeded moments: opposed 1 (some lines and columns)
Crystal: 16 atoms, lattice volume = 557.383 Å³
Starting moments: Σ|m| = 10 μB on 10 of 16 sites
SCF iter   1: F=-150224.528253 eV  dr2=8.71e3  M=0.301 μB ∫|m|=5.941 μB
SCF iter   2: F=-158049.338837 eV  dr2=1.91e2  M=0.599 μB ∫|m|=4.485 μB
SCF iter  19: F=-158204.031457 eV  dr2=9.67e-6  M=-0.015 μB ∫|m|=0.028 μB
SCF iter  37: F=-158204.031491 eV  dr2=3.51e-10  M=-0.000 μB ∫|m|=0.000 μB
SCF converged after 37 iterations
Magnetization: -0.0004 μB (146.9998 up, 147.0002 down)
Absolute magnetization: 0.0005 μB (∫|ρ↑−ρ↓|, with the PAW one-centre terms)
E sigma→0 (E₀):  -158204.005099 eV

Our DFT code, spin-polarised r²SCAN, polymorph S128 (state S8), seeded moments: opposed 2 (some lines and columns)
Crystal: 16 atoms, lattice volume = 557.383 Å³
Starting moments: Σ|m| = 10 μB on 10 of 16 sites
SCF iter   1: F=-150219.812762 eV  dr2=8.71e3  M=-0.169 μB ∫|m|=6.070 μB
SCF iter   2: F=-158050.295987 eV  dr2=1.90e2  M=-0.412 μB ∫|m|=4.701 μB
SCF iter  17: F=-158204.031017 eV  dr2=9.22e-5  M=-0.000 μB ∫|m|=0.127 μB
SCF iter  33: F=-158204.031491 eV  dr2=4.38e-9  M=0.000 μB ∫|m|=0.000 μB
SCF converged after 33 iterations
Magnetization: 0.0001 μB (147.0001 up, 146.9999 down)
Absolute magnetization: 0.0002 μB (∫|ρ↑−ρ↓|, with the PAW one-centre terms)
E sigma→0 (E₀):  -158204.005099 eV

Our DFT code, spin-polarised r²SCAN, polymorph S128 (state S8), a start without moments: after the fixed-moment scan (some lines and columns)
Crystal: 16 atoms, lattice volume = 557.383 Å³
SCF iter   1: F=-150159.052370 eV  dr2=8.77e3  M=0.000 μB ∫|m|=0.000 μB
SCF iter   2: F=-158068.108900 eV  dr2=1.72e2  M=0.000 μB ∫|m|=0.000 μB
SCF iter  10: F=-158203.996393 eV  dr2=6.27e-2  M=0.000 μB ∫|m|=0.000 μB
SCF iter  19: F=-158204.031491 eV  dr2=5.15e-7  M=0.000 μB ∫|m|=0.000 μB
SCF converged after 19 iterations
Magnetization: 0.0000 μB (147.0000 up, 147.0000 down)
Absolute magnetization: 0.0000 μB (∫|ρ↑−ρ↓|)
E sigma→0 (E₀):  -158204.005100 eV

Fixed total moments in r²SCAN, polymorph S128 (state S8)
M (μB a cell)  E (eV)         above M = 0 (meV a cell)
0.4            -158204.00577  -0.67
0.8            -158204.0028   2.30
1.6            -158203.93724  67.86
3.2            -158203.50602  499.08
6.4            -158201.76811  2236.99

Our DFT code, spin-polarised r²SCAN, polymorph S13, seeded moments: parallel (some lines and columns)
Crystal: 16 atoms, lattice volume = 555.524 Å³
Starting moments: Σ|m| = 10 μB on 10 of 16 sites
SCF iter   1: F=-150114.147958 eV  dr2=8.82e3  M=5.975 μB ∫|m|=6.239 μB
SCF iter   2: F=-158045.280635 eV  dr2=1.95e2  M=5.576 μB ∫|m|=6.115 μB
SCF iter  21: F=-158204.014391 eV  dr2=1.05e-5  M=0.079 μB ∫|m|=0.105 μB
SCF iter  40: F=-158204.014490 eV  dr2=2.34e-10  M=0.000 μB ∫|m|=0.001 μB
SCF converged after 40 iterations
Magnetization: 0.0004 μB (147.0002 up, 146.9998 down)
Absolute magnetization: 0.0006 μB (∫|ρ↑−ρ↓|, with the PAW one-centre terms)
E sigma→0 (E₀):  -158203.989257 eV

Our DFT code, spin-polarised r²SCAN, polymorph S13, seeded moments: opposed 1 (some lines and columns)
Crystal: 16 atoms, lattice volume = 555.524 Å³
Starting moments: Σ|m| = 10 μB on 10 of 16 sites
SCF iter   1: F=-150133.360266 eV  dr2=8.80e3  M=0.301 μB ∫|m|=5.875 μB
SCF iter   2: F=-158045.407980 eV  dr2=1.95e2  M=0.758 μB ∫|m|=4.516 μB
SCF iter  18: F=-158204.014424 eV  dr2=2.12e-5  M=-0.024 μB ∫|m|=0.039 μB
SCF iter  34: F=-158204.014490 eV  dr2=5.05e-10  M=-0.000 μB ∫|m|=0.000 μB
SCF converged after 34 iterations
Magnetization: -0.0003 μB (146.9999 up, 147.0001 down)
Absolute magnetization: 0.0004 μB (∫|ρ↑−ρ↓|, with the PAW one-centre terms)
E sigma→0 (E₀):  -158203.989257 eV

Our DFT code, spin-polarised r²SCAN, polymorph S13, seeded moments: opposed 2 (some lines and columns)
Crystal: 16 atoms, lattice volume = 555.524 Å³
Starting moments: Σ|m| = 10 μB on 10 of 16 sites
SCF iter   1: F=-150129.533747 eV  dr2=8.81e3  M=0.246 μB ∫|m|=5.959 μB
SCF iter   2: F=-158046.684741 eV  dr2=1.94e2  M=0.486 μB ∫|m|=4.714 μB
SCF iter  17: F=-158204.014132 eV  dr2=4.20e-5  M=-0.001 μB ∫|m|=0.111 μB
SCF iter  32: F=-158204.014490 eV  dr2=1.01e-9  M=0.000 μB ∫|m|=0.000 μB
SCF converged after 32 iterations
Magnetization: 0.0000 μB (147.0000 up, 147.0000 down)
Absolute magnetization: 0.0001 μB (∫|ρ↑−ρ↓|, with the PAW one-centre terms)
E sigma→0 (E₀):  -158203.989257 eV

Our DFT code, spin-polarised r²SCAN, polymorph S13, a start without moments: after the fixed-moment scan (some lines and columns)
Crystal: 16 atoms, lattice volume = 555.524 Å³
SCF iter   1: F=-150061.618499 eV  dr2=8.88e3  M=0.000 μB ∫|m|=0.000 μB
SCF iter   2: F=-158064.446002 eV  dr2=1.76e2  M=0.000 μB ∫|m|=0.000 μB
SCF iter  12: F=-158203.977664 eV  dr2=4.64e-2  M=0.000 μB ∫|m|=0.000 μB
SCF iter  23: F=-158204.014490 eV  dr2=2.56e-7  M=0.000 μB ∫|m|=0.000 μB
SCF converged after 23 iterations
Magnetization: 0.0000 μB (147.0000 up, 147.0000 down)
Absolute magnetization: 0.0000 μB (∫|ρ↑−ρ↓|)
E sigma→0 (E₀):  -158203.989257 eV

Fixed total moments in r²SCAN, polymorph S13
M (μB a cell)  E (eV)         above M = 0 (meV a cell)
0.4            -158203.98959  -0.33
0.8            -158203.98491  4.34
1.6            -158203.91246  76.79
3.2            -158203.48707  502.19
6.4            -158201.79563  2193.63

Our DFT code, spin-polarised r²SCAN, polymorph S14, seeded moments: parallel (some lines and columns)
Crystal: 32 atoms, lattice volume = 1179.982 Å³
Starting moments: Σ|m| = 20 μB on 20 of 32 sites
SCF iter   1: F=-298105.737143 eV  dr2=1.99e4  M=10.907 μB ∫|m|=11.580 μB
SCF iter   2: F=-316101.215580 eV  dr2=3.85e2  M=10.126 μB ∫|m|=11.815 μB
SCF iter  21: F=-316408.032424 eV  dr2=1.07e-2  M=0.107 μB ∫|m|=0.218 μB
SCF iter  41: F=-316408.041391 eV  dr2=5.04e-8  M=0.000 μB ∫|m|=0.000 μB
SCF converged after 41 iterations
Magnetization: 0.0000 μB (294.0000 up, 294.0000 down)
Absolute magnetization: 0.0001 μB (∫|ρ↑−ρ↓|, with the PAW one-centre terms)
E sigma→0 (E₀):  -316408.004894 eV

Our DFT code, spin-polarised r²SCAN, polymorph S14, seeded moments: opposed 1 (some lines and columns)
Crystal: 32 atoms, lattice volume = 1179.982 Å³
Starting moments: Σ|m| = 20 μB on 20 of 32 sites
SCF iter   1: F=-298182.162334 eV  dr2=1.98e4  M=0.528 μB ∫|m|=10.671 μB
SCF iter   2: F=-316107.448177 eV  dr2=3.79e2  M=0.699 μB ∫|m|=8.467 μB
SCF iter  19: F=-316408.028987 eV  dr2=1.78e-2  M=0.011 μB ∫|m|=0.102 μB
SCF iter  37: F=-316408.041391 eV  dr2=1.64e-8  M=0.000 μB ∫|m|=0.000 μB
SCF converged after 37 iterations
Magnetization: 0.0001 μB (294.0001 up, 293.9999 down)
Absolute magnetization: 0.0005 μB (∫|ρ↑−ρ↓|, with the PAW one-centre terms)
E sigma→0 (E₀):  -316408.004893 eV

Our DFT code, spin-polarised r²SCAN, polymorph S14, seeded moments: opposed 2 (some lines and columns)
Crystal: 32 atoms, lattice volume = 1179.982 Å³
Starting moments: Σ|m| = 20 μB on 20 of 32 sites
SCF iter   1: F=-298161.748166 eV  dr2=1.98e4  M=0.567 μB ∫|m|=10.801 μB
SCF iter   2: F=-316103.170581 eV  dr2=3.83e2  M=0.640 μB ∫|m|=9.281 μB
SCF iter  21: F=-316408.039536 eV  dr2=2.43e-3  M=-0.014 μB ∫|m|=0.063 μB
SCF iter  40: F=-316408.041391 eV  dr2=1.25e-8  M=-0.000 μB ∫|m|=0.000 μB
SCF converged after 40 iterations
Magnetization: -0.0002 μB (293.9999 up, 294.0001 down)
Absolute magnetization: 0.0003 μB (∫|ρ↑−ρ↓|, with the PAW one-centre terms)
E sigma→0 (E₀):  -316408.004894 eV

Fixed total moments in r²SCAN, polymorph S14
M (μB a cell)  E (eV)         above M = 0 (meV a cell)
0.8            -316407.99127  13.62
1.6            -316407.94921  55.68
3.2            -316407.75339  251.51
6.4            -316407.01081  994.09
12.8           -316404.15708  3847.82

Our DFT code, spin-polarised r²SCAN, polymorph S20 (state S9), seeded moments: parallel (some lines and columns)
Crystal: 16 atoms, lattice volume = 572.378 Å³
Starting moments: Σ|m| = 10 μB on 10 of 16 sites
SCF iter   1: F=-149615.300456 eV  dr2=9.34e3  M=5.459 μB ∫|m|=5.839 μB
SCF iter   2: F=-158058.126876 eV  dr2=1.83e2  M=5.139 μB ∫|m|=5.762 μB
SCF iter  21: F=-158204.018763 eV  dr2=2.08e-5  M=0.108 μB ∫|m|=0.138 μB
SCF iter  40: F=-158204.018927 eV  dr2=4.92e-10  M=0.000 μB ∫|m|=0.000 μB
SCF converged after 40 iterations
Magnetization: 0.0004 μB (147.0002 up, 146.9998 down)
Absolute magnetization: 0.0005 μB (∫|ρ↑−ρ↓|, with the PAW one-centre terms)
E sigma→0 (E₀):  -158203.992451 eV

Our DFT code, spin-polarised r²SCAN, polymorph S20 (state S9), seeded moments: opposed 1 (some lines and columns)
Crystal: 16 atoms, lattice volume = 572.378 Å³
Starting moments: Σ|m| = 10 μB on 10 of 16 sites
SCF iter   1: F=-149624.308273 eV  dr2=9.33e3  M=0.360 μB ∫|m|=5.533 μB
SCF iter   2: F=-158059.117597 eV  dr2=1.82e2  M=0.746 μB ∫|m|=4.298 μB
SCF iter  19: F=-158204.018896 eV  dr2=5.84e-6  M=-0.013 μB ∫|m|=0.026 μB
SCF iter  36: F=-158204.018927 eV  dr2=3.32e-10  M=-0.000 μB ∫|m|=0.001 μB
SCF converged after 36 iterations
Magnetization: -0.0005 μB (146.9998 up, 147.0002 down)
Absolute magnetization: 0.0006 μB (∫|ρ↑−ρ↓|, with the PAW one-centre terms)
E sigma→0 (E₀):  -158203.992451 eV

Our DFT code, spin-polarised r²SCAN, polymorph S20 (state S9), seeded moments: opposed 2 (some lines and columns)
Crystal: 16 atoms, lattice volume = 572.378 Å³
Starting moments: Σ|m| = 10 μB on 10 of 16 sites
SCF iter   1: F=-149625.243635 eV  dr2=9.33e3  M=-0.275 μB ∫|m|=5.749 μB
SCF iter   2: F=-158059.966698 eV  dr2=1.82e2  M=-0.476 μB ∫|m|=4.504 μB
SCF iter  19: F=-158204.018823 eV  dr2=1.87e-5  M=-0.000 μB ∫|m|=0.059 μB
SCF iter  36: F=-158204.018927 eV  dr2=2.02e-10  M=-0.000 μB ∫|m|=0.000 μB
SCF converged after 36 iterations
Magnetization: -0.0001 μB (147.0000 up, 147.0000 down)
Absolute magnetization: 0.0003 μB (∫|ρ↑−ρ↓|, with the PAW one-centre terms)
E sigma→0 (E₀):  -158203.992451 eV

Our DFT code, spin-polarised r²SCAN, polymorph S20 (state S9), a start without moments: after the fixed-moment scan (some lines and columns)
Crystal: 16 atoms, lattice volume = 572.378 Å³
SCF iter   1: F=-149554.670390 eV  dr2=9.41e3  M=0.000 μB ∫|m|=0.000 μB
SCF iter   2: F=-158074.772675 eV  dr2=1.67e2  M=0.000 μB ∫|m|=0.000 μB
SCF iter  13: F=-158204.001417 eV  dr2=2.38e-2  M=0.000 μB ∫|m|=0.000 μB
SCF iter  24: F=-158204.018926 eV  dr2=4.56e-7  M=0.000 μB ∫|m|=0.000 μB
SCF converged after 24 iterations
Magnetization: 0.0000 μB (147.0000 up, 147.0000 down)
Absolute magnetization: 0.0000 μB (∫|ρ↑−ρ↓|)
E sigma→0 (E₀):  -158203.992451 eV

Fixed total moments in r²SCAN, polymorph S20 (state S9)
M (μB a cell)  E (eV)         above M = 0 (meV a cell)
0.4            -158203.9931   -0.65
0.8            -158203.99012  2.33
1.6            -158203.92285  69.60
3.2            -158203.49465  497.80
6.4            -158201.89215  2100.30

Our DFT code, spin-polarised r²SCAN, polymorph S3, seeded moments: parallel (some lines and columns)
Crystal: 48 atoms, lattice volume = 1780.815 Å³
Starting moments: Σ|m| = 30 μB on 30 of 48 sites
SCF iter   1: F=-446757.192595 eV  dr2=3.02e4  M=15.885 μB ∫|m|=16.805 μB
SCF iter   2: F=-474196.352260 eV  dr2=5.32e2  M=15.341 μB ∫|m|=17.367 μB
SCF iter  38: F=-474611.942252 eV  dr2=2.53e-4  M=0.028 μB ∫|m|=0.045 μB
SCF iter  74: F=-474611.942509 eV  dr2=1.11e-8  M=0.000 μB ∫|m|=0.001 μB
SCF converged after 74 iterations
Magnetization: 0.0005 μB (441.0002 up, 440.9998 down)
Absolute magnetization: 0.0008 μB (∫|ρ↑−ρ↓|, with the PAW one-centre terms)
E sigma→0 (E₀):  -474611.868332 eV

Our DFT code, spin-polarised r²SCAN, polymorph S3, seeded moments: opposed 1 (some lines and columns)
Crystal: 48 atoms, lattice volume = 1780.815 Å³
Starting moments: Σ|m| = 30 μB on 30 of 48 sites
SCF iter   1: F=-446857.105658 eV  dr2=3.01e4  M=-0.615 μB ∫|m|=15.992 μB
SCF iter   2: F=-474194.807140 eV  dr2=5.34e2  M=-0.956 μB ∫|m|=12.341 μB
SCF iter  25: F=-474611.905939 eV  dr2=3.87e-2  M=-0.014 μB ∫|m|=0.065 μB
SCF iter  48: F=-474611.942509 eV  dr2=3.55e-7  M=-0.000 μB ∫|m|=0.001 μB
SCF converged after 48 iterations
Magnetization: -0.0004 μB (440.9998 up, 441.0002 down)
Absolute magnetization: 0.0008 μB (∫|ρ↑−ρ↓|, with the PAW one-centre terms)
E sigma→0 (E₀):  -474611.868331 eV

Our DFT code, spin-polarised r²SCAN, polymorph S3, seeded moments: opposed 2 (some lines and columns)
Crystal: 48 atoms, lattice volume = 1780.815 Å³
Starting moments: Σ|m| = 30 μB on 30 of 48 sites
SCF iter   1: F=-446836.607637 eV  dr2=3.01e4  M=-0.204 μB ∫|m|=16.251 μB
SCF iter   2: F=-474198.385335 eV  dr2=5.30e2  M=-0.295 μB ∫|m|=13.259 μB
SCF iter  33: F=-474611.940479 eV  dr2=2.15e-3  M=0.004 μB ∫|m|=0.039 μB
SCF iter  64: F=-474611.942509 eV  dr2=1.07e-7  M=0.000 μB ∫|m|=0.001 μB
SCF converged after 64 iterations
Magnetization: 0.0001 μB (441.0001 up, 440.9999 down)
Absolute magnetization: 0.0008 μB (∫|ρ↑−ρ↓|, with the PAW one-centre terms)
E sigma→0 (E₀):  -474611.868332 eV

Fixed total moments in r²SCAN, polymorph S3
M (μB a cell)  E (eV)         above M = 0 (meV a cell)
1.2            -474611.85939  8.95
2.4            -474611.82455  43.78
4.8            -474611.57756  290.78
9.6            -474610.61951  1248.82
19.2           -474606.31479  5553.54
